# Phonons of Br in DFT: Rb3Sb5Br28

Calculated with VASP (r²SCAN+rVV10) and phonopy.

## The displacements

| Run | Atom | Displacement (Å) | Energy above the undisplaced cell (meV) | Restoring force over displacement (eV/Å²) | Electronic steps |
| --- | --- | --- | --- | --- | --- |
| 1 | Br 1 | −0.0126 0.0155 0.0000 | 0.73 | 2.866 | 8 |
| 2 | Br 1 | 0.0123 0.0000 0.0158 | 1.11 | 5.424 | 8 |
| 3 | Br 1 | 0.0126 −0.0155 0.0000 | 0.41 | 2.822 | 8 |
| 4 | Br 1 | −0.0123 −0.0000 −0.0158 | 1.09 | 5.601 | 8 |

## The run that the report quotes

```
DAV:   2    -0.418165333576E+03   -0.94836E-02   -0.69851E-02  2632   0.663E-01    0.584E-01
DAV:   3    -0.418165895646E+03   -0.56207E-03   -0.19114E-02  2576   0.384E-01    0.796E-02
DAV:   4    -0.418165882509E+03    0.13137E-04   -0.20868E-03  2512   0.101E-01    0.486E-02
DAV:   5    -0.418165933505E+03   -0.50996E-04   -0.22905E-04  2640   0.408E-02    0.155E-02
DAV:   6    -0.418165939397E+03   -0.58913E-05   -0.22882E-05  2512   0.122E-02    0.709E-03
DAV:   7    -0.418165938089E+03    0.13079E-05   -0.36819E-06  2064   0.609E-03    0.125E-03
DAV:   8    -0.418165938663E+03   -0.57446E-06   -0.26081E-07  1392   0.155E-03
   1 F= -.41816594E+03 E0= -.41816594E+03  d E =-.509410E-20
```

```
  FREE ENERGIE OF THE ION-ELECTRON SYSTEM (eV)
  ---------------------------------------------------
  free  energy   TOTEN  =      -418.16593866 eV

  energy  without entropy=     -418.16593866  energy(sigma->0) =     -418.16593866
 POSITION                                       TOTAL-FORCE (eV/Angst)
 -----------------------------------------------------------------------------------
      3.37926      0.60453      5.33370         0.015795      0.041593      0.128765
     -6.78316     -1.48147      5.34945        -0.001577     -0.007576     -0.000265
     -3.39158     -3.56748      5.34945        -0.000098     -0.008818      0.000783
     -6.78316      2.69054      5.34945        -0.001698     -0.010166     -0.000367
     -3.39158      0.60453      5.34945        -0.000049     -0.009938     -0.001854
      0.00000     -1.48147      5.34945        -0.001249     -0.009979     -0.000755
     -3.39158      4.77654      5.34945        -0.000101     -0.008054      0.000726
      0.00000      2.69054      5.34945        -0.001092     -0.008413     -0.000656
    -10.17474      1.48147      1.01217        -0.000157      0.010446     -0.004394
     -6.78316     -0.60453      1.01217         0.000181      0.009430     -0.001595
     -3.39158     -2.69054      1.01217         0.001151      0.012794     -0.003608
     -6.78316      3.56748      1.01217         0.000139      0.010078     -0.001872
     -3.39158      1.48147      1.01217        -0.000180      0.012152     -0.004454
      0.00000     -0.60453      1.01217        -0.000226      0.009621     -0.001915
    -10.17474     -2.69054      1.01217         0.001196      0.004812     -0.003830
     -6.78316     -4.77654      1.01217        -0.000040      0.010091     -0.002025
    -10.17474     -0.60453      3.32511        -0.005895     -0.048132     -0.106309
     -6.78316     -2.69054      3.32511        -0.000329      0.008906      0.000241
     -3.39158     -4.77654      3.32511         0.000463      0.016623     -0.006325
     -6.78316      1.48147      3.32511        -0.000254      0.009057      0.000789
     -3.39158     -0.60453      3.32511         0.000063      0.009605      0.002994
     -0.00000     -2.69054      3.32511        -0.000171      0.008607      0.000363
     -3.39158      3.56748      3.32511        -0.000116      0.007698     -0.002171
     -0.00000      1.48147      3.32511        -0.000753      0.009116      0.000390
      3.39158     -1.48147      7.66239        -0.002032     -0.013542     -0.000358
     -0.00000      4.77654      7.66239        -0.000163     -0.010083      0.001896
      3.39158      2.69054      7.66239        -0.002006     -0.007800     -0.000223
     -6.78316      0.60453      7.66239        -0.000824     -0.009530      0.000757
     -3.39158     -1.48147      7.66239         0.000090     -0.010134      0.001139
     -0.00000     -3.56748      7.66239        -0.000011     -0.010027      0.001780
     -3.39158      2.69054      7.66239         0.000084     -0.008933      0.001064
     -0.00000      0.60453      7.66239        -0.000143     -0.009506      0.001289
 -----------------------------------------------------------------------------------
    total drift:                                0.000072     -0.000054     -0.000105
```

## Frequencies at the wave vectors that the supercell holds, in THz

(0.500, 0.500, 0.000): 0.72 0.96 1.19 2.02 2.11 2.33 2.44 2.79 3.29 3.76 7.41 7.63

(0.125, 0.375, 0.500): 1.12 1.12 1.54 1.54 2.04 2.04 2.43 2.43 3.29 3.29 7.54 7.54

(−0.250, 0.250, 0.000): 1.43 1.47 1.50 1.61 2.42 2.47 2.52 2.59 2.85 2.87 7.30 7.40
